# Local structure and the atoms' vibrations: Na2Li3In2Cu3Ag2Sn4S2O12, polymorph S3

The nominal charges in Na2Li3In2Cu3Ag2Sn4S2O12 are Na +1, Li +1, In +1, Cu +1, Ag +1, Sn +4, S -2 and O -2.

Local structure and the atoms' vibrations of polymorph S3: near contacts, from the learned potential's harmonic phonons
| Pair | Contacts in the primitive cell | Mean length (Å) | Static variance (Å²) | Thermal σ² at 20 K (Å²) | At 300 K | Range of lengths (Å) | Range of σ² at 300 K |
| --- | --- | --- | --- | --- | --- | --- | --- |
| Li–O | 18 | 1.944 | 0.0028 | 0.0075 | 0.0099 | 1.885 to 2.057 | 0.0079 to 0.0156 |
| Li–S | 2 | 2.530 | 0.0002 | 0.0094 | 0.0169 | 2.516 to 2.545 | 0.0166 to 0.0172 |
| Na–O | 12 | 2.493 | 0.0067 | 0.0079 | 0.0218 | 2.372 to 2.650 | 0.0132 to 0.0408 |
| Cu–O | 6 | 1.990 | 0.0011 | 0.0032 | 0.0054 | 1.940 to 2.038 | 0.0045 to 0.0063 |
| Ag–O | 3 | 2.384 | 0.0122 | 0.0041 | 0.0109 | 2.246 to 2.516 | 0.0059 to 0.0151 |
| In–O | 8 | 2.100 | 0.0021 | 0.0024 | 0.0035 | 2.055 to 2.176 | 0.0029 to 0.0045 |
| Sn–O | 48 | 2.066 | 0.0017 | 0.0024 | 0.0032 | 2.007 to 2.187 | 0.0025 to 0.0050 |
| Na–S from 2.79 Å | 10 | 2.973 | 0.0113 | 0.0080 | 0.0263 | 2.787 to 3.093 | 0.0150 to 0.0446 |
| Na–S from 3.32 Å | 2 | 3.346 | 0.0007 | 0.0102 | 0.0413 | 3.320 to 3.372 | 0.0412 to 0.0415 |
| Cu–S | 5 | 2.317 | 0.0044 | 0.0033 | 0.0077 | 2.221 to 2.380 | 0.0055 to 0.0102 |
| Ag–S from 2.53 Å | 3 | 2.542 | 0.0001 | 0.0032 | 0.0076 | 2.529 to 2.550 | 0.0069 to 0.0080 |
| Ag–S from 2.90 Å | 1 | 2.900 | 0.0000 | 0.0047 | 0.0179 | 2.900 to 2.900 | 0.0179 to 0.0179 |
| In–S | 4 | 2.526 | 0.0079 | 0.0025 | 0.0050 | 2.436 to 2.621 | 0.0034 to 0.0067 |
| Cu–Ag | 12 | 2.731 | 0.0274 | 0.0036 | 0.0155 | 2.442 to 3.039 | 0.0042 to 0.0348 |
| In–Ag | 6 | 2.852 | 0.0178 | 0.0025 | 0.0107 | 2.707 to 3.068 | 0.0060 to 0.0178 |

The atoms' vibrations in S3, where β is the reduced partition function ratio for a nominal isotope one unit heavier than the element's mean mass
| Element | Kinetic energy at 300 K (meV) | Mean force constant (N/m) | 1000 ln β per mass unit at 300 K | At 600 K |
| --- | --- | --- | --- | --- |
| Li | 50.54 | 70 | 57.29 | 15.17 |
| O | 54.05 | 214 | 34.75 | 9.36 |
| Na | 40.72 | 36 | 3.13 | 0.79 |
| S | 42.89 | 108 | 4.81 | 1.23 |
| Cu | 40.59 | 94 | 1.08 | 0.28 |
| Ag | 39.78 | 87 | 0.35 | 0.09 |
| In | 40.85 | 196 | 0.69 | 0.18 |
| Sn | 43.27 | 450 | 1.45 | 0.38 |

Limits and warnings
The motion is harmonic, so the peaks are symmetric. These values have no error bar of their own.
For Cu in S3 40% of the rms force isn't harmonic at 300 K, so that element's motion is rough from there.
No separate long-range electric term is added to the phonons, so the splitting of longitudinal from transverse optical modes is missing at Γ and rough near it.
Neutrons are strongly absorbed by natural In, and that absorption is left out.

Wall time and hardware
The phonons, the pair distributions and the neutron spectra together, in the learned potential, for S3 (60 atoms in the cell): 107 s on one H100 and 20 CPU cores, both shared with up to five other calculations.
